# A pull to the peak of the stress for S8: In4TeCl16

Its self-consistent runs, the preliminary ones and those for corrections included. Energies and band edges depend on the cutoff and k-points, and different programs and functionals share no zero. A gap that is reported also takes in k-points off these meshes
| Program | Functional | Cutoff (eV) | Cell | Å³/atom | k-points | Energy (eV) | Band edges on its mesh (eV) | Pressure (GPa) | Largest force (eV/Å) |
| --- | --- | --- | --- | --- | --- | --- | --- | --- | --- |
| Our DFT code | r2scan+rvv10 | 500 | In8Te2Cl32 | 30.026 | 6 | −93568.44368 | 1.3574 4.7645 | 0.000 | 0.0015 |
| Our DFT code | r2scan+rvv10 | 500 | In8Te2Cl32 | 30.026 | 13 | −93568.44367 | 1.3574 4.7194 | 0.000 | 0.0015 |
| Our DFT code | r2scan+rvv10 | 500 | In8Te2Cl32 | 30.157 | 6 | −93568.43383 | 1.3286 4.7292 | −0.080 | 0.0005 |
| Our DFT code | r2scan+rvv10 | 500 | In8Te2Cl32 | 30.459 | 6 | −93568.42997 | 1.2309 4.6559 | −0.149 | 0.0013 |
| Our DFT code | r2scan+rvv10 | 500 | In8Te2Cl32 | 30.459 | 6 | −93568.42047 | 1.2203 4.6295 | −0.231 | 0.0011 |
| Our DFT code | r2scan+rvv10 | 500 | In8Te2Cl32 | 30.155 | 6 | −93568.42815 | 1.3271 4.7239 | −0.097 | 0.0012 |
| Our DFT code | r2scan+rvv10 | 500 | In8Te2Cl32 | 30.191 | 6 | −93568.43413 | 1.3182 4.7227 | −0.081 | 0.0011 |
| Our DFT code | r2scan+rvv10 | 500 | In8Te2Cl32 | 30.671 | 6 | −93568.29808 | 1.2080 4.5713 | −0.305 | 0.0011 |
| Our DFT code | r2scan+rvv10 | 500 | In8Te2Cl32 | 31.276 | 6 | −93567.88865 | 1.0771 4.2730 | −0.579 | 0.0007 |
| Our DFT code | r2scan+rvv10 | 500 | In8Te2Cl32 | 31.842 | 6 | −93567.24364 | 0.9611 3.9736 | −0.839 | 0.0008 |
| Our DFT code | r2scan+rvv10 | 500 | In8Te2Cl32 | 32.368 | 6 | −93566.39919 | 0.8567 3.6933 | −1.064 | 0.0007 |
| Our DFT code | r2scan+rvv10 | 500 | In8Te2Cl32 | 32.300 | 6 | −93566.39969 | 0.8747 3.7090 | −1.059 | 0.0008 |
| Our DFT code | r2scan+rvv10 | 500 | In8Te2Cl32 | 32.718 | 6 | −93565.43692 | 0.7950 3.5082 | −1.170 | 0.0041 |
| Our DFT code | r2scan+rvv10 | 500 | In8Te2Cl32 | 32.595 | 6 | −93565.43772 | 0.8315 3.5473 | −1.135 | 0.0033 |
| Our DFT code | r2scan+rvv10 | 500 | In8Te2Cl32 | 32.844 | 6 | −93565.05445 | 0.8016 3.8455 | −0.033 | 0.0028 |
| Our DFT code | r2scan+rvv10 | 500 | In8Te2Cl32 | 33.802 | 6 | −93565.19684 | 0.5034 3.6203 | −0.165 | 0.0048 |
| Our DFT code | r2scan+rvv10 | 500 | In8Te2Cl32 | 34.542 | 6 | −93565.24464 | 0.2772 3.4523 | −0.246 | 0.0045 |
| Our DFT code | r2scan+rvv10 | 500 | In8Te2Cl32 | 34.692 | 6 | −93565.25238 | 0.2294 3.4181 | −0.255 | 0.0080 |
| Our DFT code | r2scan+rvv10 | 500 | In8Te2Cl32 | 34.656 | 6 | −93565.25341 | 0.2382 3.4292 | −0.244 | 0.0083 |
| Our DFT code | r2scan+rvv10 | 500 | In8Te2Cl32 | 34.630 | 6 | −93565.25357 | 0.2476 3.4346 | −0.242 | 0.0037 |
| Our DFT code | r2scan+rvv10 | 500 | In8Te2Cl32 | 32.453 | 6 | −93565.92497 | 0.8521 3.6150 | −1.122 | 0.0028 |
| Our DFT code | r2scan+rvv10 | 500 | In8Te2Cl32 | 32.725 | 6 | −93565.24715 | 0.8232 3.8353 | −0.170 | 0.0038 |
| Our DFT code | r2scan+rvv10 | 500 | In8Te2Cl32 | 33.435 | 6 | −93565.33583 | 0.5982 3.6732 | −0.250 | 0.0044 |
| Our DFT code | r2scan+rvv10 | 500 | In8Te2Cl32 | 34.016 | 6 | −93565.36781 | 0.4153 3.5416 | −0.310 | 0.0035 |
| Our DFT code | r2scan+rvv10 | 500 | In8Te2Cl32 | 34.111 | 6 | −93565.37165 | 0.3851 3.5207 | −0.313 | 0.0053 |
| Our DFT code | r2scan+rvv10 | 500 | In8Te2Cl32 | 34.074 | 6 | −93565.37197 | 0.3959 3.5323 | −0.299 | 0.0037 |
| Our DFT code | r2scan+rvv10 | 500 | In8Te2Cl32 | 32.526 | 6 | −93565.68135 | 0.8413 3.5772 | −1.137 | 0.0036 |
| Our DFT code | r2scan+rvv10 | 500 | In8Te2Cl32 | 32.661 | 6 | −93565.35435 | 0.8390 3.8110 | −0.288 | 0.0092 |
| Our DFT code | r2scan+rvv10 | 500 | In8Te2Cl32 | 33.206 | 6 | −93565.41555 | 0.6603 3.6962 | −0.322 | 0.0042 |
| Our DFT code | r2scan+rvv10 | 500 | In8Te2Cl32 | 33.716 | 6 | −93565.44032 | 0.4973 3.5853 | −0.358 | 0.0084 |
| Our DFT code | r2scan+rvv10 | 500 | In8Te2Cl32 | 33.817 | 6 | −93565.44296 | 0.4676 3.5653 | −0.361 | 0.0041 |
| Our DFT code | r2scan+rvv10 | 500 | In8Te2Cl32 | 33.780 | 6 | −93565.44321 | 0.4795 3.5768 | −0.345 | 0.0041 |
